# Local structure and the atoms' vibrations: VCo5F20, polymorph S3

The nominal charges in VCo5F20 are V +5, Co +3 and F -1.

Local structure and the atoms' vibrations of polymorph S3: near contacts, from the learned potential's harmonic phonons
| Pair | Contacts in the primitive cell | Mean length (Å) | Static variance (Å²) | Thermal σ² at 20 K (Å²) | At 300 K | Range of lengths (Å) | Range of σ² at 300 K |
| --- | --- | --- | --- | --- | --- | --- | --- |
| V–F from 1.69 Å | 8 | 1.708 | 0.0002 | 0.0016 | 0.0017 | 1.691 to 1.727 | 0.0016 to 0.0018 |
| V–F from 1.96 Å | 4 | 1.972 | 0.0001 | 0.0032 | 0.0053 | 1.961 to 1.984 | 0.0050 to 0.0056 |
| Co–F from 1.71 Å | 58 | 1.901 | 0.0030 | 0.0028 | 0.0043 | 1.709 to 1.997 | 0.0017 to 0.0060 |
| Co–F from 2.25 Å | 2 | 2.269 | 0.0005 | 0.0069 | 0.0255 | 2.248 to 2.291 | 0.0231 to 0.0280 |

The atoms' vibrations in S3, where β is the reduced partition function ratio for a nominal isotope one unit heavier than the element's mean mass
| Element | Kinetic energy at 300 K (meV) | Mean force constant (N/m) | 1000 ln β per mass unit at 300 K | At 600 K |
| --- | --- | --- | --- | --- |
| F | 47.68 | 148 | 17.22 | 4.63 |
| V | 54.27 | 746 | 11.53 | 3.27 |
| Co | 45.65 | 345 | 4.44 | 1.17 |

Limits and warnings
The motion is harmonic, so the peaks are symmetric. These values have no error bar of their own.
For these phonons DFT's structure of S3 was relaxed afresh in the learned potential, which changed it by 0.5% in volume and up to 0.57 Å in an atom's place. The phonons are those of the result, which can differ from the search's structure too.
With the force constants interpolated between the supercell's own wave vectors, S3 has imaginary modes down to 0.12i THz, which are left out of any sum that meets them. At q = (0, 0, 1/2) in the conventional cell's reciprocal axes, interpolation gives 0.12i THz, and a supercell that holds that wave vector gives 0.30 THz. So that mode is an artefact of the interpolation.
The potential has no spins, so magnetic order, its heat capacity and its coupling to the lattice are left out.
In S3 45% of the rms force at 600 K isn't harmonic, so its values at that temperature and above are rough.
No separate long-range electric term is added to the phonons, so the splitting of longitudinal from transverse optical modes is missing at Γ and rough near it.

Wall time and hardware
The phonons, the pair distributions and the neutron spectra together, in the learned potential, for S3 (52 atoms in the cell): 35 s on one H100 and 20 CPU cores, both shared with up to five other calculations.


Relaxed in the learned potential, S3 has the same structure as S1, with no atom over 0.01 Å from its counterpart. So these values
  are that one structure's, and can't tell those polymorphs apart.